# The filling of voids for F1-8: Cs3MgZnNiF9

Its self-consistent runs, the preliminary ones and those for corrections included. Energies and band edges depend on the cutoff and k-points, and different programs and functionals share no zero
| Program | Functional | Cutoff (eV) | Cell | Å³/atom | k-points | Energy (eV) | Pressure (GPa) | Largest force (eV/Å) |
| --- | --- | --- | --- | --- | --- | --- | --- | --- |
| VASP | r2scan+rvv10 (spin) | 600 | Cs6Mg2Zn2Ni2F18 | 15.882 | 4 | −348.40780 | −0.014 | 0.0051 |
| VASP | r2scan+rvv10 (spin) | 500 | Cs6Mg2Zn2Ni2F18Li2 | 18.074 | 7 | −357.67535 |  | 0.2412 |
| VASP | r2scan+rvv10 (spin) | 600 | Cs6Mg2Zn2Ni2F18Li2 | 17.532 | 6 | −357.79132 | −0.016 | 0.0302 |
| VASP | r2scan+rvv10 (spin) | 500 | Cs6Mg2Zn2Ni2F18Li2 | 17.623 | 7 | −357.73694 |  | 0.3178 |
| VASP | r2scan+rvv10 (spin) | 600 | Cs6Mg2Zn2Ni2F18Li2 | 17.313 | 6 | −357.83678 | 0.010 | 0.0148 |
| VASP | r2scan+rvv10 (spin) | 500 | Cs6Mg2Zn2Ni2F18Li2 | 17.313 | 7 | −357.83888 |  | 0.0322 |
| VASP | r2scan+rvv10 (spin) | 600 | Cs6Mg2Zn2Ni2F18Li2 | 17.329 | 7 | −357.83798 | −0.002 | 0.0049 |
| VASP | r2scan+rvv10 | 500 | Cs6Mg2Zn2Ni2F18Li2 | 17.329 | 7 | −353.51153 |  | 0.3055 |
| VASP | r2scan+rvv10 (spin) | 500 | Cs6Mg2Zn2Ni2F18Li2 | 17.329 | 7 | −357.84103 |  | 0.0297 |
| VASP | r2scan+rvv10 (spin) | 500 | Cs6Mg2Zn2Ni2F18Li2 | 17.329 | 7 | −357.84115 |  | 0.0294 |
| VASP | r2scan+rvv10 (spin) | 600 | Cs6Mg2Zn2Ni2F18Li2 | 17.329 | 26 | −357.83775 | 0.010 | 0.0049 |
| VASP | r2scan+rvv10 (spin) | 600 | Cs6Mg2Zn2Ni2F18Li2 | 17.329 | 26 | −357.83785 | 0.031 | 0.0048 |
| VASP | r2scan+rvv10 (spin) | 500 | Li1F1 | 8.176 | 20 | −13.27824 |  | 0.0000 |
| VASP | r2scan+rvv10 | 600 | Li1F1 | 7.865 | 16 | −13.28396 | 0.098 | 0.0000 |
| VASP | r2scan+rvv10 | 600 | Li1F1 | 7.865 | 56 | −13.28395 | −0.220 | 0.0000 |
| VASP | r2scan+rvv10 (spin) | 500 | Cs8Mg6F20 | 17.895 | 6 | −409.44500 |  | 0.1257 |
| VASP | r2scan+rvv10 | 600 | Cs8Mg6F20 | 17.417 | 6 | −409.43666 | 0.024 | 0.0056 |
| VASP | r2scan+rvv10 | 600 | Cs8Mg6F20 | 17.417 | 15 | −409.44080 | 0.031 | 0.0056 |
| VASP | r2scan+rvv10 (spin) | 500 | Cs2Ni1F4 | 18.238 | 9 | −95.23220 |  | 0.0278 |
| VASP | r2scan+rvv10 (spin) | 600 | Cs2Ni1F4 | 18.010 | 8 | −95.24961 | 0.093 | 0.0023 |
| VASP | r2scan+rvv10 | 500 | Cs2Ni1F4 | 18.010 | 9 | −93.73828 |  | 0.4612 |
| VASP | r2scan+rvv10 (spin) | 500 | Cs2Ni1F4 | 18.010 | 9 | −95.23767 |  | 0.0174 |
| VASP | r2scan+rvv10 (spin) | 500 | Cs4Ni2F8 | 18.010 | 12 | −190.59183 |  | 0.0221 |
| VASP | r2scan+rvv10 (spin) | 500 | Cs2Ni1F4 | 18.010 | 12 | −95.23608 |  | 0.0188 |
| VASP | r2scan+rvv10 (spin) | 500 | Cs4Ni2F8 | 18.010 | 6 | −190.44454 |  | 0.0108 |
| VASP | r2scan+rvv10 (spin) | 500 | Cs4Ni2F8 | 18.010 | 13 | −190.53342 |  | 0.0062 |
| VASP | r2scan+rvv10 (spin) | 500 | Cs2Ni1F4 | 18.010 | 14 | −95.23952 |  | 0.0191 |
| VASP | r2scan+rvv10 (spin) | 600 | Cs4Ni2F8 | 18.010 | 22 | −190.62544 | −0.275 | 0.0356 |
| VASP | r2scan+rvv10 (spin) | 500 | Cs2Ni2F6 | 17.634 | 9 | −120.29182 |  | 0.0283 |
| VASP | r2scan+rvv10 (spin) | 600 | Cs2Ni2F6 | 16.860 | 6 | −120.33778 | 0.087 | 0.0014 |
| VASP | r2scan+rvv10 | 500 | Cs2Ni2F6 | 16.860 | 9 | −116.00365 |  | 0.0495 |
| VASP | r2scan+rvv10 (spin) | 500 | Cs2Ni2F6 | 16.860 | 9 | −120.31412 |  | 0.0164 |
| VASP | r2scan+rvv10 (spin) | 500 | Cs2Ni2F6 | 16.860 | 9 | −120.29756 |  | 0.0174 |
| VASP | r2scan+rvv10 (spin) | 500 | Cs4Ni4F12 | 16.860 | 12 | −240.60492 |  | 0.0279 |
| VASP | r2scan+rvv10 (spin) | 500 | Cs2Ni2F6 | 16.860 | 12 | −120.31647 |  | 0.0155 |
| VASP | r2scan+rvv10 (spin) | 600 | Cs2Ni2F6 | 16.860 | 20 | −120.33827 | 0.107 | 0.0018 |
| VASP | r2scan+rvv10 (spin) | 500 | Cs3Zn3F9 | 16.471 | 5 | −172.07350 |  | 0.0624 |
| VASP | r2scan+rvv10 | 600 | Cs3Zn3F9 | 16.168 | 4 | −172.04168 | 0.020 | 0.0035 |
| VASP | r2scan+rvv10 | 600 | Cs3Zn3F9 | 16.168 | 16 | −172.04210 | 0.034 | 0.0036 |
| VASP | r2scan+rvv10 (spin) | 600 | Cs6Mg2Zn2Ni2F18Li2 | 17.329 | 26 | −357.83774 | 0.105 | 0.0082 |
